# A search for the first reaction for F3-1: Th4Sc2Pd2O13

Its self-consistent runs, the preliminary ones and those for corrections included. Energies and band edges depend on the cutoff and k-points, and different programs and functionals share no zero
| Program | Functional | Cutoff (eV) | Cell | Å³/atom | k-points | Energy (eV) | Pressure (GPa) | Largest force (eV/Å) |
| --- | --- | --- | --- | --- | --- | --- | --- | --- |
| VASP | r2scan+rvv10 (spin) | 500 | Pd2O2 | 12.539 | 18 | −56.13627 |  | 0.0000 |
| VASP | r2scan+rvv10 | 600 | Pd2O2 | 12.369 | 24 | −56.15381 | 0.167 | 0.0000 |
| VASP | r2scan+rvv10 (spin) | 500 | Pd2O2 | 12.369 | 40 | −56.13822 |  | 0.0000 |
| VASP | r2scan+rvv10 | 500 | Pd2O2 | 12.369 | 40 | −56.13822 |  | 0.0000 |
| VASP | r2scan+rvv10 (spin) | 500 | Pd4O4 | 12.369 | 20 | −112.27782 |  | 0.0000 |
| VASP | r2scan+rvv10 | 600 | Pd2O2 | 12.369 | 216 | −56.14972 | 0.126 | 0.0000 |
| VASP | r2scan+rvv10 (spin) | 500 | Sc16O24 | 11.878 | 4 | −512.31870 |  | 0.0277 |
| VASP | r2scan+rvv10 | 600 | Sc16O24 | 11.799 | 3 | −512.43558 | 0.030 | 0.0024 |
| VASP | r2scan+rvv10 | 600 | Sc16O24 | 11.799 | 8 | −512.43739 | 0.024 | 0.0014 |
| VASP | r2scan+rvv10 (spin) | 500 | Th1O2 | 14.642 | 10 | −97.56986 |  | 0.0000 |
| VASP | r2scan+rvv10 | 600 | Th1O2 | 14.566 | 8 | −97.57000 | 0.072 | 0.0000 |
| VASP | r2scan+rvv10 | 600 | Th1O2 | 14.566 | 22 | −97.57021 | 0.070 | 0.0000 |
| VASP | r2scan+rvv10 (spin) | 500 | Sc4Pd4O14 | 10.731 | 4 | −265.91534 |  | 0.0323 |
| VASP | r2scan+rvv10 | 600 | Sc4Pd4O14 | 10.641 | 3 | −266.00343 | 0.038 | 0.0001 |
| VASP | r2scan+rvv10 | 600 | Sc4Pd4O14 | 10.641 | 10 | −266.00654 | 0.081 | 0.0025 |
| VASP | r2scan+rvv10 (spin) | 500 | Sc1Pd6O8 | 14.209 | 4 | −202.95812 |  | 0.0410 |
| VASP | r2scan+rvv10 (spin) | 600 | Sc1Pd6O8 | 14.052 | 8 | −203.04412 | 0.073 | 0.0038 |
| VASP | r2scan+rvv10 (spin) | 600 | Sc1Pd6O8 | 14.052 | 8 | −203.04416 | 0.082 | 0.0039 |
| VASP | r2scan+rvv10 (spin) | 500 | Sc1Pd6O8 | 14.052 | 8 | −202.98820 |  | 0.0247 |
| VASP | r2scan+rvv10 | 500 | Sc1Pd6O8 | 14.052 | 8 | −202.98820 |  | 0.0203 |
| VASP | r2scan+rvv10 (spin) | 500 | Sc1Pd6O8 | 14.052 | 13 | −202.98819 |  | 0.0258 |
| VASP | r2scan+rvv10 (spin) | 500 | Sc1Pd6O8 | 14.052 | 13 | −202.98810 |  | 0.0215 |
| VASP | r2scan+rvv10 | 600 | Sc1Pd6O8 | 14.052 | 16 | −203.04300 | 0.109 | 0.0102 |
| VASP | r2scan+rvv10 (spin) | 500 | Pd2O4 | 10.492 | 20 | −68.25024 |  | 0.1609 |
| VASP | r2scan+rvv10 | 600 | Pd2O4 | 10.357 | 20 | −68.28384 | −0.029 | 0.0085 |
| VASP | r2scan+rvv10 | 600 | Pd2O4 | 10.357 | 84 | −68.28315 | −0.102 | 0.0099 |
| VASP | r2scan+rvv10 | 600 | Pd2O4 | 10.357 | 63 | −68.28325 | −0.104 | 0.0103 |
| VASP | r2scan+rvv10 (spin) | 500 | Sc2Pd4O8 | 10.868 | 8 | −182.32392 |  | 0.0784 |
| VASP | r2scan+rvv10 (spin) | 600 | Sc2Pd4O8 | 10.752 | 14 | −182.38551 | 0.088 | 0.0067 |
| VASP | r2scan+rvv10 | 500 | Sc2Pd4O8 | 10.752 | 21 | −182.38574 |  | 0.0200 |
| VASP | r2scan+rvv10 (spin) | 500 | Sc2Pd4O8 | 10.752 | 21 | −182.39231 |  | 0.0168 |
| VASP | r2scan+rvv10 (spin) | 500 | Sc2Pd4O8 | 10.752 | 21 | −182.39231 |  | 0.0210 |
| VASP | r2scan+rvv10 (spin) | 500 | Sc2Pd4O8 | 10.752 | 39 | −182.38561 |  | 0.0204 |
| VASP | r2scan+rvv10 (spin) | 500 | Sc2Pd4O8 | 10.752 | 21 | −182.39103 |  | 0.0179 |
| VASP | r2scan+rvv10 (spin) | 600 | Sc2Pd4O8 | 10.752 | 48 | −182.47221 | −0.290 | 0.0110 |
| VASP | r2scan+rvv10 (spin) | 600 | Sc2Pd4O8 | 10.752 | 48 | −182.47221 | −0.300 | 0.0098 |
